# Charges and bonding: Na2Li3In2Cu3Ag2Sn4S2O12, polymorph S3

Calculated with VASP (r²SCAN+rVV10, r²SCAN and HSE06).

The nominal charges in Na2Li3In2Cu3Ag2Sn4S2O12 are Na +1, Li +1, In +1, Cu +1, Ag +1, Sn +4, S -2 and O -2.

Charges and bonding of Na2Li3In2Cu3Ag2Sn4S2O12 in polymorph S3
Structure: S3 (P1), 60 atoms
Method: Bader basins of the density in r²SCAN with rVV10, by critic2

Bader charges (e) and basin volumes (Å³), as each element's mean (± is the change with lighter settings and to HSE06, and at least 0.01)
Na: +0.87 ± 0.01, nominal charge +1, volume 9.4
Li: +0.89 ± 0.01, nominal charge +1, volume 3.4
In: +1.28 ± 0.02, nominal charge +1, volume 16.7, sites from +0.85 to +1.71
Cu: +0.32 ± 0.01, nominal charge +1, volume 14.1, sites from +0.30 to +0.37
Ag: +0.03 ± 0.01, nominal charge +1, volume 21.3, sites from -0.10 to +0.18
Sn: +2.50 ± 0.01, nominal charge +4, volume 10.0, sites from +2.49 to +2.51
S: -1.01 ± 0.01, nominal charge -2, volume 31.2, sites from -1.05 to -0.99
O: -1.33 ± 0.01, nominal charge -2, volume 14.5, sites from -1.37 to -1.28
Nominal charges are assumed with the formula, for every polymorph alike, and need not be this structure's oxidation states

Hirshfeld charges (e), as each element's mean
Na +0.21, Li +0.13, In +0.35, Cu +0.13, Ag +0.16, Sn +0.60, S -0.21, O -0.35

Least density on the line between neighbours (e/Å³), as a mean, with their mean distance and the ELF there
Sn–O: 0.66 at 2.08 Å, ELF 0.29
In–O: 0.59 at 2.11 Å, ELF 0.20
Cu–O: 0.57 at 1.99 Å, ELF 0.16
Cu–S: 0.50 at 2.30 Å, ELF 0.31
In–S: 0.43 at 2.54 Å, ELF 0.33
Ag–S: 0.38 at 2.56 Å, ELF 0.24
Ag–O: 0.32 at 2.38 Å, ELF 0.10
Cu–Ag: 0.27 at 2.68 Å, ELF 0.19

Range of the smooth density's electrostatic energy at the nuclei, among each element's sites (eV; not core levels: no exchange, correlation or one-centre terms)
Na 0.23, Li 0.28, In 0.48, Cu 0.29, Ag 0.18, Sn 0.14, S 0.77, O 1.43

Wall time and hardware
Rough PBE steps, only to start the orbitals (for the charges), in VASP at 600 eV, 60 atoms of S3 (P1), 8 k-points, 316 bands: 876 s on 16 CPU cores (AMD EPYC)
r²SCAN+rVV10, self-consistent (for the charges), in VASP at 600 eV, 60 atoms of S3 (P1), 8 k-points, 316 bands: 860 s on 16 CPU cores (AMD EPYC)
r²SCAN+rVV10, ELF of converged orbitals (for the charges), in VASP at 600 eV, 60 atoms of S3 (P1), 8 k-points, 316 bands: 17 s on 16 CPU cores (AMD EPYC)
Rough PBE steps, only to start the orbitals (for the charges' error bars), in VASP at 500 eV, 60 atoms of S3 (P1), 1 k-point, 316 bands: 90 s on 16 CPU cores (AMD EPYC)
r²SCAN, self-consistent (for the charges' error bars), in VASP at 500 eV, 60 atoms of S3 (P1), 1 k-point, 316 bands: 110 s on 16 CPU cores (AMD EPYC)
HSE06, self-consistent from converged r²SCAN orbitals (for the charges' error bars), in VASP at 500 eV, 60 atoms of S3 (P1), 1 k-point, 288 bands: 422 s on 16 CPU cores (AMD EPYC)
Bader basins in critic2, 60 atoms of S3 (P1), grid 160×160×180: 17.5 s with 16 CPU threads (AMD EPYC)
Hirshfeld charges in critic2, 60 atoms of S3 (P1), grid 160×160×180: 36.6 s with 16 CPU threads (AMD EPYC)
